# A swap for F1-1: GdTc4Pt12

Its self-consistent runs, the preliminary ones and those for corrections included. Energies and band edges depend on the cutoff and k-points, and different programs and functionals share no zero
| Program | Functional | Cutoff (eV) | Cell | Å³/atom | k-points | Energy (eV) | Pressure (GPa) | Largest force (eV/Å) |
| --- | --- | --- | --- | --- | --- | --- | --- | --- |
| Our DFT code | r2scan+rvv10 (spin) | 500 | Gd2Tc8Pt24 | 15.417 | 9 | −362776.34244 | −0.462 | 0.0982 |
| Our DFT code | r2scan+rvv10 (spin) | 500 | Gd2Tc8Pt24 | 15.387 | 28 | −362776.27546 | −0.004 | 0.0095 |
| Our DFT code | r2scan+rvv10 (spin) | 500 | Gd2Tc8Pt24 | 15.387 | 56 | −362776.28229 | −0.003 | 0.0209 |
| Our DFT code | r2scan+rvv10 (spin) | 500 | Gd6Tc24Pt72 | 15.387 | 10 | −1088328.79796 | 0.118 | 0.0060 |
| Our DFT code | r2scan+rvv10 (spin) | 500 | Gd6Tc24Pt72 | 15.387 | 10 | −1088328.79795 | 0.118 | 0.0060 |
| Our DFT code | r2scan+rvv10 (spin) | 500 | Gd6Tc24Pt72 | 15.387 | 10 | −1088328.79732 | 0.117 | 0.0060 |
| Our DFT code | r2scan+rvv10 (spin) | 500 | Gd6Tc24Pt72 | 15.387 | 10 | −1088328.50826 | 0.055 | 0.0033 |
| Our DFT code | r2scan+rvv10 (spin) | 500 | Gd6Tc24Pt72 | 15.387 | 10 | −1088328.50826 | 0.055 | 0.0035 |
| Our DFT code | r2scan+rvv10 (spin) | 500 | Gd6Tc24Pt72 | 15.387 | 10 | −1088328.50678 | 0.054 | 0.0034 |
| Our DFT code | r2scan+rvv10 (spin) | 500 | Gd6Tc24Pt72 | 15.387 | 10 | −1088328.64141 | 0.094 | 0.0140 |
| Our DFT code | r2scan+rvv10 (spin) | 500 | Gd6Tc24Pt72 | 15.387 | 10 | −1088328.64141 | 0.095 | 0.0140 |
| Our DFT code | r2scan+rvv10 (spin) | 500 | Gd6Tc24Pt72 | 15.387 | 10 | −1088328.64141 | 0.095 | 0.0141 |
| Our DFT code | r2scan+rvv10 (spin) | 500 | Gd6Tc24Pt72 | 15.387 | 10 | −1088328.64020 | 0.094 | 0.0130 |
| Our DFT code | r2scan+rvv10 (spin) | 500 | Gd6Tc24Pt72 | 15.387 | 10 | −1088328.64142 | 0.095 | 0.0142 |
| Our DFT code | r2scan+rvv10 (spin) | 500 | Gd2Tc8Pt24 | 15.387 | 146 | −362776.28377 | 0.026 | 0.0234 |
| Our DFT code | r2scan+rvv10 (spin) | 500 | Gd2Tc8Pt24 | 15.387 | 56 | −362776.28229 |  |  |
| Our DFT code | r2scan+rvv10 (spin) | 500 | Gd2Tc8Pt24 | 15.387 | 17 | −362776.29623 | 0.012 | 0.0457 |
